# More states and competing phases in DFT: Cs2SrRhCl7

DFT here is VASP in r²SCAN+rVV10.

S8, as DFT relaxed it:
Pnma; a 13.321, b 7.282, c 13.973, α 90.0, β 90.0, γ 90.0
Cs 4c 0.627 0.750 0.998
Cs 4c 0.332 0.250 0.651
Sr 4c 0.954 0.250 0.148
Rh 4c 0.850 0.750 0.670
Cl 4c 0.675 0.250 0.338
Cl 8d 0.523 0.023 0.187
Cl 8d 0.727 0.981 0.656
Cl 4c 0.629 0.250 0.004
Cl 4a 0.000 0.500 0.000
Cs has 9 or 10 Cl at 3.41–3.68 Å; Sr has 7 Cl at 2.83–2.98 Å; Rh has 6 Cl at 2.35–2.38 Å.

The relaxation of S8 on the coarser k-mesh, printed by the script:
step   energy/eV  volume/Å³  force/(eV/Å)  pressure/GPa  cycles
   1   -629.1607   1336.256        0.1578          0.66       9
   2  -629.17451   1363.155        0.1549          0.29      12
   3  -629.20271   1355.489        0.0074         0.053      11

VASP's OSZICAR for S8, on the final 3×2×2 k-mesh:
       N       E                     dE             d eps       ncg     rms          rms(c)
DAV:   1    -0.629285934796E+03   -0.62929E+03   -0.11057E+01  4710   0.102E+01    0.201E+01
DAV:   2    -0.629252314254E+03    0.33621E-01   -0.69335E-01  5730   0.405E+00    0.108E+01
DAV:   3    -0.629263158216E+03   -0.10844E-01   -0.34792E-01  5580   0.283E+00    0.186E+00
DAV:   4    -0.629234400127E+03    0.28758E-01   -0.11251E-01  5625   0.190E+00    0.536E-01
DAV:   5    -0.629235216368E+03   -0.81624E-03   -0.18723E-02  5430   0.356E-01    0.537E-01
DAV:   6    -0.629235172731E+03    0.43637E-04   -0.21392E-03  6105   0.132E-01    0.460E-01
DAV:   7    -0.629235208024E+03   -0.35293E-04   -0.15082E-04  4995   0.441E-02    0.226E-01
DAV:   8    -0.629235196217E+03    0.11807E-04   -0.21273E-04  5145   0.456E-02    0.723E-02
DAV:   9    -0.629235196759E+03   -0.54159E-06   -0.56522E-05  3990   0.184E-02
   1 F= -.62923520E+03 E0= -.62923520E+03  d E =-.889831E-16

S9, as DFT relaxed it:
C2/m; a 27.388, b 9.680, c 9.794, α 90.0, β 99.5, γ 90.0
Cs 8j 0.058 0.754 0.183
Cs 8j 0.757 0.751 0.756
Sr 8j 0.914 0.775 0.322
Rh 4i 0.155 0.000 0.471
Rh 4i 0.143 0.500 0.949
Cl 8j 0.856 0.257 0.048
Cl 4i 0.054 0.500 0.895
Cl 4i 0.241 0.000 0.494
Cl 4h 0.000 0.318 0.500
Cl 4i 0.838 0.000 0.285
Cl 8j 0.153 0.757 0.472
Cl 4i 0.770 0.500 0.012
Cl 4i 0.148 0.000 0.229
Cl 4i 0.932 0.000 0.542
Cl 4i 0.858 0.500 0.294
Cl 4i 0.960 0.000 0.175
Cl 4i 0.856 0.500 0.812
Cs has 9 or 12 Cl at 3.40–3.94 Å; Sr has 7 Cl at 2.84–3.06 Å; Rh has 6 Cl at 2.33–2.41 Å.

The relaxation of S9 on the coarser k-mesh, printed by the script:
step   energy/eV  volume/Å³  force/(eV/Å)  pressure/GPa  cycles
   1   -629.2779   1266.912        0.1517         0.663      10
   2  -629.28131   1292.417        0.1486          0.33      13
   3  -629.31975   1280.544        0.0222         0.048      13

VASP's OSZICAR for S9, on the final 3×3×2 k-mesh:
       N       E                     dE             d eps       ncg     rms          rms(c)
DAV:   1    -0.629385902732E+03   -0.62939E+03   -0.11005E+01  5985   0.102E+01    0.182E+01
DAV:   2    -0.629344876067E+03    0.41027E-01   -0.79018E-01  7350   0.459E+00    0.978E+00
DAV:   3    -0.629356894973E+03   -0.12019E-01   -0.35814E-01  7155   0.320E+00    0.211E+00
DAV:   4    -0.629323301112E+03    0.33594E-01   -0.11507E-01  7095   0.209E+00    0.508E-01
DAV:   5    -0.629324944213E+03   -0.16431E-02   -0.23882E-02  6390   0.365E-01    0.549E-01
DAV:   6    -0.629324806578E+03    0.13764E-03   -0.22900E-03  7665   0.143E-01    0.488E-01
DAV:   7    -0.629324819831E+03   -0.13253E-04   -0.19237E-04  7440   0.469E-02    0.269E-01
DAV:   8    -0.629324770279E+03    0.49552E-04   -0.31683E-04  6570   0.628E-02    0.811E-02
DAV:   9    -0.629324772781E+03   -0.25025E-05   -0.60897E-05  5220   0.197E-02
   1 F= -.62932477E+03 E0= -.62932477E+03  d E =-.422033E-60

S10, as DFT relaxed it:
P1; a 7.186, b 12.955, c 14.054, α 90.7, β 92.6, γ 90.3
Cs 0.216 0.595 0.779
Cs 0.693 0.820 0.217
Cs 0.207 0.096 0.220
Cs 0.677 0.329 0.787
Cs 0.697 0.348 0.140
Cs 0.215 0.713 0.435
Cs 0.661 0.832 0.867
Cs 0.235 0.237 0.555
Sr 0.783 0.977 0.598
Sr 0.136 0.065 0.870
Sr 0.711 0.472 0.407
Sr 0.188 0.564 0.118
Rh 0.175 0.834 0.034
Rh 0.725 0.155 0.395
Rh 0.186 0.331 0.965
Rh 0.719 0.653 0.606
Cl 0.719 0.706 0.446
Cl 0.156 0.840 0.867
Cl 0.744 0.209 0.558
Cl 0.202 0.342 0.132
Cl 0.478 0.528 0.568
Cl 0.963 0.463 0.959
Cl 0.507 0.027 0.436
Cl 0.947 0.962 0.039
Cl 0.405 0.961 0.035
Cl 0.966 0.034 0.424
Cl 0.424 0.456 0.961
Cl 0.946 0.524 0.575
Cl 0.412 0.709 0.025
Cl 0.943 0.285 0.359
Cl 0.414 0.202 0.970
Cl 0.504 0.786 0.635
Cl 0.490 0.279 0.362
Cl 0.940 0.213 0.978
Cl 0.954 0.774 0.643
Cl 0.933 0.709 0.030
Cl 0.719 0.598 0.765
Cl 0.194 0.821 0.203
Cl 0.705 0.100 0.236
Cl 0.169 0.308 0.796
Cl 0.744 0.064 0.783
Cl 0.176 0.017 0.671
Cl 0.950 0.554 0.272
Cl 0.461 0.558 0.269
Cs has 8 to 11 Cl at 3.30–3.98 Å; Sr has 7 or 8 Cl at 2.82–3.34 Å; Rh has 6 Cl at 2.33–2.40 Å.

The relaxation of S10 on the coarser k-mesh, printed by the script:
step   energy/eV  volume/Å³  force/(eV/Å)  pressure/GPa  cycles
   1  -629.15562   1291.238        0.1649         0.668      10
   2  -629.16104   1317.231        0.1586          0.32      13
   3   -629.1986   1306.857        0.0399         0.066      11

VASP's OSZICAR for S10, on the final 3×2×2 k-mesh:
       N       E                     dE             d eps       ncg     rms          rms(c)
DAV:   1    -0.629277063678E+03   -0.62928E+03   -0.97350E+00  4120   0.958E+00    0.177E+01
DAV:   2    -0.629259910977E+03    0.17153E-01   -0.77408E-01  6140   0.399E+00    0.105E+01
DAV:   3    -0.629292837309E+03   -0.32926E-01   -0.31719E-01  5840   0.322E+00    0.158E+00
DAV:   4    -0.629253362877E+03    0.39474E-01   -0.12394E-01  5700   0.202E+00    0.550E-01
DAV:   5    -0.629254789457E+03   -0.14266E-02   -0.21428E-02  5290   0.353E-01    0.432E-01
DAV:   6    -0.629254692590E+03    0.96867E-04   -0.22995E-03  5870   0.151E-01    0.339E-01
DAV:   7    -0.629254688675E+03    0.39148E-05   -0.23058E-04  5310   0.523E-02    0.110E-01
DAV:   8    -0.629254684690E+03    0.39850E-05   -0.12811E-04  5190   0.387E-02
   1 F= -.62925468E+03 E0= -.62925468E+03  d E =-.305541E-33

S86, as DFT relaxed it:
P1; a 9.499, b 9.790, c 13.792, α 97.2, β 101.6, γ 90.7
Cs 0.125 0.791 0.875
Cs 0.875 0.649 0.119
Cs 0.002 0.232 0.506
Cs 0.109 0.292 0.871
Cs 0.390 0.667 0.135
Cs 0.503 0.235 0.502
Cs 0.501 0.732 0.497
Cs 0.614 0.808 0.866
Sr 0.899 0.168 0.151
Sr 0.016 0.738 0.540
Sr 0.588 0.300 0.844
Sr 0.411 0.175 0.176
Rh 0.810 0.518 0.691
Rh 0.184 0.446 0.304
Rh 0.306 0.014 0.690
Rh 0.701 0.946 0.302
Cl 0.701 0.707 0.301
Cl 0.846 0.537 0.870
Cl 0.777 0.502 0.517
Cl 0.155 0.003 0.087
Cl 0.936 0.432 0.294
Cl 0.800 0.279 0.692
Cl 0.173 0.684 0.301
Cl 0.058 0.521 0.692
Cl 0.217 0.499 0.478
Cl 0.409 0.529 0.906
Cl 0.563 0.514 0.688
Cl 0.143 0.389 0.126
Cl 0.941 0.950 0.286
Cl 0.819 0.758 0.690
Cl 0.193 0.208 0.313
Cl 0.375 0.062 0.869
Cl 0.237 0.967 0.516
Cl 0.612 0.319 0.077
Cl 0.456 0.954 0.312
Cl 0.304 0.774 0.689
Cl 0.702 0.188 0.311
Cl 0.552 0.023 0.687
Cl 0.775 0.955 0.475
Cl 0.823 0.123 0.934
Cl 0.060 0.006 0.693
Cl 0.631 0.941 0.124
Cl 0.434 0.445 0.309
Cl 0.310 0.254 0.689
Cs has 7 to 12 Cl at 3.27–3.82 Å; Sr has 8 or 9 Cl at 2.90–3.33 Å; Rh has 6 Cl at 2.33–2.41 Å.

The relaxation of S86 on the coarser k-mesh, printed by the script:
step   energy/eV  volume/Å³  force/(eV/Å)  pressure/GPa  cycles
   1  -628.80232   1231.521        0.1666         0.687      10
   2  -628.80814   1256.312        0.1646         0.287      13
   3  -628.84387   1246.044        0.0113         0.051      12

VASP's OSZICAR for S86, on the final 3×3×2 k-mesh:
       N       E                     dE             d eps       ncg     rms          rms(c)
DAV:   1    -0.629134848616E+03   -0.62913E+03   -0.13086E+01  6255   0.114E+01    0.174E+01
DAV:   2    -0.628908601096E+03    0.22625E+00   -0.18563E+00  7575   0.837E+00    0.832E+00
DAV:   3    -0.628899772308E+03    0.88288E-02   -0.72394E-01  7440   0.488E+00    0.377E+00
DAV:   4    -0.628847205036E+03    0.52567E-01   -0.15346E-01  7140   0.247E+00    0.587E-01
DAV:   5    -0.628851950532E+03   -0.47455E-02   -0.51106E-02  7050   0.499E-01    0.684E-01
DAV:   6    -0.628851706807E+03    0.24372E-03   -0.31262E-03  7575   0.171E-01    0.636E-01
DAV:   7    -0.628851641830E+03    0.64977E-04   -0.18715E-04  6825   0.539E-02    0.430E-01
DAV:   8    -0.628851443654E+03    0.19818E-03   -0.69698E-04  7245   0.106E-01    0.158E-01
DAV:   9    -0.628851439122E+03    0.45319E-05   -0.12709E-04  5670   0.281E-02
   1 F= -.62885144E+03 E0= -.62885144E+03  d E =-.159145E-32

Cs3RhCl6, as DFT relaxed it:
P21/c; a 13.408, b 7.825, c 12.412, α 90.0, β 106.7, γ 90.0
Cs 4e 0.604 0.515 0.369
Cs 4e 0.808 0.434 0.762
Cs 4e 0.823 0.942 0.612
Rh 2d 0.500 0.500 0.000
Rh 2a 0.000 0.500 0.500
Cl 4e 0.407 0.229 0.390
Cl 4e 0.391 0.705 0.885
Cl 4e 0.001 0.128 0.829
Cl 4e 0.858 0.175 0.005
Cl 4e 0.877 0.799 0.899
Cl 4e 0.609 0.990 0.380
Cs has 7 to 11 Cl at 3.30–4.11 Å; Rh has 6 Cl at 2.35–2.38 Å.

The relaxation of Cs3RhCl6 on the coarser k-mesh, printed by the script:
step   energy/eV  volume/Å³  force/(eV/Å)  pressure/GPa  cycles
   1  -616.97346   1292.125        0.0489        -0.569      10
   2  -617.04461   1266.448        0.0461         -0.21      10
   3  -617.06547   1247.131        0.0168         0.078      10

VASP's OSZICAR for Cs3RhCl6, on the final 3×2×2 k-mesh:
       N       E                     dE             d eps       ncg     rms          rms(c)
DAV:   1    -0.617083392668E+03   -0.61708E+03   -0.95670E+00  4425   0.906E+00    0.640E+00
DAV:   2    -0.617082167173E+03    0.12255E-02   -0.34949E-01  5760   0.319E+00    0.404E+00
DAV:   3    -0.617090818828E+03   -0.86517E-02   -0.12947E-01  5265   0.164E+00    0.134E+00
DAV:   4    -0.617081764874E+03    0.90540E-02   -0.31555E-02  5475   0.102E+00    0.430E-01
DAV:   5    -0.617082268627E+03   -0.50375E-03   -0.58634E-03  4920   0.181E-01    0.443E-01
DAV:   6    -0.617082369036E+03   -0.10041E-03   -0.55126E-04  5565   0.632E-02    0.305E-01
DAV:   7    -0.617082451978E+03   -0.82943E-04   -0.72460E-05  4140   0.280E-02    0.758E-02
DAV:   8    -0.617082431551E+03    0.20427E-04   -0.77527E-06  2880   0.129E-02    0.540E-02
DAV:   9    -0.617082425316E+03    0.62347E-05   -0.58881E-06  2460   0.113E-02
   1 F= -.61708243E+03 E0= -.61708243E+03  d E =-.434245E-18

CsCl, as DFT relaxed it:
Pm-3m; a 4.085, b 4.085, c 4.085, α 90.0, β 90.0, γ 90.0
Cs 1a 0.000 0.000 0.000
Cl 1b 0.500 0.500 0.500
Cs has 8 Cl at 3.54 Å.

The relaxation of CsCl on the coarser k-mesh, printed by the script:
step  energy/eV  volume/Å³  force/(eV/Å)  pressure/GPa  cycles
   1  -36.63282     71.138             0        -0.738       6
   2  -36.63814     69.725             0        -0.378      11
   3  -36.64001     68.144             0         0.084      11

VASP's OSZICAR for CsCl, on the final 6×6×6 k-mesh:
       N       E                     dE             d eps       ncg     rms          rms(c)
DAV:   1    -0.366392845133E+02   -0.36639E+02   -0.39684E-01  1312   0.259E+00    0.147E+00
DAV:   2    -0.366399583766E+02   -0.67386E-03   -0.67463E-03  1824   0.420E-01    0.980E-01
DAV:   3    -0.366402564879E+02   -0.29811E-03   -0.11122E-03  1552   0.120E-01    0.171E-01
DAV:   4    -0.366402760508E+02   -0.19563E-04   -0.61549E-05  1472   0.338E-02    0.844E-02
DAV:   5    -0.366402853504E+02   -0.92996E-05   -0.81072E-06  1776   0.110E-02    0.195E-02
DAV:   6    -0.366402859172E+02   -0.56683E-06   -0.98026E-07  1504   0.319E-03
   1 F= -.36640286E+02 E0= -.36640286E+02  d E =-.365901E-19

CsSrCl3, as DFT relaxed it:
Pnma; a 7.955, b 11.181, c 7.800, α 90.0, β 90.0, γ 90.0
Cs 4c 0.452 0.250 0.011
Sr 4a 0.000 0.000 0.000
Cl 8d 0.207 0.036 0.295
Cl 4c 0.513 0.250 0.568
Cs has 8 Cl at 3.49–3.83 Å; Sr has 6 Cl at 2.85–2.86 Å.

The relaxation of CsSrCl3 on the coarser k-mesh, printed by the script:
step   energy/eV  volume/Å³  force/(eV/Å)  pressure/GPa  cycles
   1  -305.59326    715.488        0.0241        -0.622       9
   2  -305.63536    701.274        0.0239        -0.184      12
   3  -305.64276    693.771        0.0101         0.058      13

VASP's OSZICAR for CsSrCl3, on the final 3×3×2 k-mesh:
       N       E                     dE             d eps       ncg     rms          rms(c)
DAV:   1    -0.305695541684E+03   -0.30570E+03   -0.45657E+00  1772   0.840E+00    0.243E+01
DAV:   2    -0.305662263853E+03    0.33278E-01   -0.19682E-01  2320   0.209E+00    0.130E+01
DAV:   3    -0.305648177876E+03    0.14086E-01   -0.16361E-01  1980   0.127E+00    0.144E+00
DAV:   4    -0.305646595407E+03    0.15825E-02   -0.21202E-02  2176   0.510E-01    0.130E+00
DAV:   5    -0.305646880392E+03   -0.28498E-03   -0.15832E-03  2320   0.137E-01    0.142E-01
DAV:   6    -0.305646891517E+03   -0.11125E-04   -0.97043E-05  2264   0.390E-02    0.195E-01
DAV:   7    -0.305646913455E+03   -0.21938E-04   -0.26433E-05  1916   0.182E-02    0.160E-02
DAV:   8    -0.305646909204E+03    0.42506E-05   -0.24612E-06  1192   0.580E-03
   1 F= -.30564691E+03 E0= -.30564691E+03  d E =-.468563E-28

Cs2SrCl4, as DFT relaxed it:
I4/mmm; a 5.579, b 5.579, c 17.280, α 90.0, β 90.0, γ 90.0
Cs 4e 0.000 0.000 0.641
Sr 2a 0.000 0.000 0.000
Cl 4e 0.000 0.000 0.835
Cl 4c 0.000 0.500 0.000
Cs has 9 Cl at 3.35–3.96 Å; Sr has 6 Cl at 2.79–2.84 Å.

The relaxation of Cs2SrCl4 on the coarser k-mesh, printed by the script:
step   energy/eV  volume/Å³  force/(eV/Å)  pressure/GPa  cycles
   1  -112.84418    276.609        0.0358        -0.419      10
   2  -112.85525    271.114        0.0364        -0.065      13
   3  -112.85828    268.887        0.0099         0.058      13

VASP's OSZICAR for Cs2SrCl4, on the final 5×5×3 k-mesh:
       N       E                     dE             d eps       ncg     rms          rms(c)
DAV:   1    -0.112883147155E+03   -0.11288E+03   -0.15379E+00  2216   0.754E+00    0.140E+01
DAV:   2    -0.112868523638E+03    0.14624E-01   -0.78046E-02  2742   0.184E+00    0.776E+00
DAV:   3    -0.112862596337E+03    0.59273E-02   -0.65515E-02  2542   0.124E+00    0.101E+00
DAV:   4    -0.112861711449E+03    0.88489E-03   -0.96342E-03  2822   0.519E-01    0.956E-01
DAV:   5    -0.112861564839E+03    0.14661E-03   -0.72355E-04  2758   0.143E-01    0.153E-01
DAV:   6    -0.112861578435E+03   -0.13596E-04   -0.10251E-04  2696   0.534E-02    0.173E-01
DAV:   7    -0.112861568229E+03    0.10206E-04   -0.51522E-05  2750   0.337E-02    0.150E-02
DAV:   8    -0.112861568619E+03   -0.38952E-06   -0.10169E-05  2550   0.145E-02
   1 F= -.11286157E+03 E0= -.11286157E+03  d E =-.183121E-15

Cs3Sr2Cl7, as DFT relaxed it:
I4/mmm; a 5.604, b 5.604, c 28.295, α 90.0, β 90.0, γ 90.0
Cs 4e 0.000 0.000 0.682
Cs 2b 0.500 0.500 0.000
Sr 4e 0.000 0.000 0.900
Cl 8g 0.000 0.500 0.904
Cl 4e 0.000 0.000 0.800
Cl 2a 0.000 0.000 0.000
Cs has 9 or 12 Cl at 3.35–4.00 Å; Sr has 6 Cl at 2.81–2.84 Å.

The relaxation of Cs3Sr2Cl7 on the coarser k-mesh, printed by the script:
step   energy/eV  volume/Å³  force/(eV/Å)  pressure/GPa  cycles
   1   -189.1943    457.386        0.0405         -0.47      11
   2   -189.2149    448.298        0.0375          -0.1      12
   3  -189.21886    444.259        0.0067         0.055      13

VASP's OSZICAR for Cs3Sr2Cl7, on the final 4×4×2 k-mesh:
       N       E                     dE             d eps       ncg     rms          rms(c)
DAV:   1    -0.189291382331E+03   -0.18929E+03   -0.29915E+00  1464   0.834E+00    0.209E+01
DAV:   2    -0.189243009059E+03    0.48373E-01   -0.20225E-01  1744   0.242E+00    0.112E+01
DAV:   3    -0.189226276034E+03    0.16733E-01   -0.18271E-01  1624   0.166E+00    0.125E+00
DAV:   4    -0.189224140451E+03    0.21356E-02   -0.26689E-02  1768   0.665E-01    0.115E+00
DAV:   5    -0.189224006510E+03    0.13394E-03   -0.18489E-03  1864   0.183E-01    0.308E-01
DAV:   6    -0.189223953964E+03    0.52546E-04   -0.45683E-04  1896   0.846E-02    0.189E-01
DAV:   7    -0.189223937285E+03    0.16679E-04   -0.58646E-05  1896   0.403E-02    0.189E-02
DAV:   8    -0.189223936358E+03    0.92726E-06   -0.22239E-05  1688   0.143E-02
   1 F= -.18922394E+03 E0= -.18922394E+03  d E =-.203617E-16

Cs2Sr3Cl8, as DFT relaxed it:
C2/m; a 16.270, b 8.798, c 7.481, α 90.0, β 109.5, γ 90.0
Cs 4i 0.727 0.000 0.664
Sr 2c 0.000 0.000 0.500
Sr 4g 0.000 0.741 0.000
Cl 4i 0.888 0.500 0.029
Cl 4i 0.904 0.000 0.093
Cl 8j 0.603 0.721 0.392
Cs has 6 Cl at 3.39–3.52 Å; Sr has 6 Cl at 2.85–2.97 Å.

The relaxation of Cs2Sr3Cl8 on the coarser k-mesh, printed by the script:
step   energy/eV  volume/Å³  force/(eV/Å)  pressure/GPa  cycles
   1  -191.80563    519.645        0.0281        -0.383       9
   2  -191.82311    509.315        0.0296        -0.106      13
   3   -191.8265    504.639        0.0031         0.043      13

VASP's OSZICAR for Cs2Sr3Cl8, on the final 4×3×3 k-mesh:
       N       E                     dE             d eps       ncg     rms          rms(c)
DAV:   1    -0.191926963973E+03   -0.19193E+03   -0.40936E+00  2164   0.906E+00    0.231E+01
DAV:   2    -0.191851192508E+03    0.75771E-01   -0.26031E-01  2512   0.285E+00    0.119E+01
DAV:   3    -0.191829108734E+03    0.22084E-01   -0.25533E-01  2312   0.183E+00    0.115E+00
DAV:   4    -0.191826850397E+03    0.22583E-02   -0.29467E-02  2520   0.694E-01    0.112E+00
DAV:   5    -0.191826846972E+03    0.34258E-05   -0.30248E-03  2832   0.210E-01    0.160E-01
DAV:   6    -0.191826847573E+03   -0.60104E-06   -0.20146E-04  2688   0.608E-02    0.161E-01
DAV:   7    -0.191826865870E+03   -0.18297E-04   -0.38954E-05  2392   0.272E-02    0.345E-02
DAV:   8    -0.191826868378E+03   -0.25079E-05   -0.66155E-06  1816   0.107E-02
   1 F= -.19182687E+03 E0= -.19182687E+03  d E =-.607768E-16

Cs4SrRh2Cl12, as DFT relaxed it:
C2/m; a 23.493, b 7.118, c 13.079, α 90.0, β 93.4, γ 90.0
Cs 4i 0.803 0.500 0.412
Cs 4i 0.556 0.000 0.170
Cs 4i 0.590 0.500 0.413
Cs 4i 0.809 0.000 0.925
Sr 4i 0.909 0.000 0.230
Rh 2d 0.000 0.500 0.500
Rh 4i 0.751 0.000 0.240
Rh 2a 0.000 0.000 0.000
Cl 4i 0.540 0.500 0.169
Cl 8j 0.693 0.232 0.306
Cl 4i 0.687 0.500 0.608
Cl 4i 0.586 0.000 0.420
Cl 8j 0.963 0.731 0.383
Cl 8j 0.810 0.764 0.175
Cl 4i 0.695 0.000 0.087
Cl 8j 0.564 0.268 0.949
Cs has 8 to 12 Cl at 3.30–3.95 Å; Sr has 8 Cl at 2.91–3.22 Å; Rh has 6 Cl at 2.32–2.39 Å.

The relaxation of Cs4SrRh2Cl12 on the coarser k-mesh, printed by the script:
step   energy/eV  volume/Å³  force/(eV/Å)  pressure/GPa  cycles
   1  -550.26747   1074.608          0.15         0.744      11
   2  -550.28561   1096.243        0.1463          0.28      13
   3  -550.30737   1091.662        0.0104         0.051      14

VASP's OSZICAR for Cs4SrRh2Cl12, on the final 4×2×2 k-mesh:
       N       E                     dE             d eps       ncg     rms          rms(c)
DAV:   1    -0.550384412568E+03   -0.55038E+03   -0.98849E+00  4950   0.983E+00    0.131E+01
DAV:   2    -0.550352703773E+03    0.31709E-01   -0.61391E-01  6790   0.458E+00    0.704E+00
DAV:   3    -0.550368574146E+03   -0.15870E-01   -0.25410E-01  6450   0.310E+00    0.211E+00
DAV:   4    -0.550342906682E+03    0.25667E-01   -0.62158E-02  6510   0.187E+00    0.444E-01
DAV:   5    -0.550344711040E+03   -0.18044E-02   -0.17475E-02  5950   0.300E-01    0.463E-01
DAV:   6    -0.550344643966E+03    0.67074E-04   -0.12284E-03  6760   0.116E-01    0.398E-01
DAV:   7    -0.550344619273E+03    0.24693E-04   -0.13746E-04  5870   0.470E-02    0.201E-01
DAV:   8    -0.550344614759E+03    0.45140E-05   -0.15362E-04  5940   0.456E-02    0.593E-02
DAV:   9    -0.550344614369E+03    0.38925E-06   -0.23010E-05  3750   0.169E-02
   1 F= -.55034461E+03 E0= -.55034461E+03  d E =-.869555E-11

CsSrRhCl6, as DFT relaxed it:
C2/c; a 23.374, b 7.002, c 11.821, α 90.0, β 102.2, γ 90.0
Cs 8f 0.051 0.727 0.928
Sr 8f 0.319 0.688 0.681
Rh 8f 0.137 0.232 0.110
Cl 8f 0.098 0.501 0.189
Cl 8f 0.197 0.434 0.026
Cl 8f 0.288 0.282 0.722
Cl 8f 0.067 0.240 0.935
Cl 8f 0.323 0.539 0.960
Cl 8f 0.078 0.025 0.192
Cs has 11 Cl at 3.39–3.94 Å; Sr has 9 Cl at 2.94–3.45 Å; Rh has 6 Cl at 2.34–2.37 Å.

The relaxation of CsSrRhCl6 on the coarser k-mesh, printed by the script:
step   energy/eV  volume/Å³  force/(eV/Å)  pressure/GPa  cycles
   1  -482.49325    934.542        0.1622          0.84      12
   2  -482.49788    953.357        0.1599         0.393      13
   3  -482.53071     945.27        0.0066         0.063      12

VASP's OSZICAR for CsSrRhCl6, on the final 4×2×2 k-mesh:
       N       E                     dE             d eps       ncg     rms          rms(c)
DAV:   1    -0.482549118525E+03   -0.48255E+03   -0.79356E+00  4280   0.961E+00    0.150E+01
DAV:   2    -0.482553402442E+03   -0.42839E-02   -0.72828E-01  6810   0.402E+00    0.919E+00
DAV:   3    -0.482595689999E+03   -0.42288E-01   -0.26904E-01  6100   0.367E+00    0.164E+00
DAV:   4    -0.482553738283E+03    0.41952E-01   -0.10997E-01  6280   0.234E+00    0.425E-01
DAV:   5    -0.482555826514E+03   -0.20882E-02   -0.20542E-02  5260   0.349E-01    0.331E-01
DAV:   6    -0.482555742498E+03    0.84016E-04   -0.17324E-03  6370   0.178E-01    0.256E-01
DAV:   7    -0.482555776532E+03   -0.34034E-04   -0.29830E-04  5880   0.645E-02    0.102E-01
DAV:   8    -0.482555792694E+03   -0.16161E-04   -0.90502E-05  5560   0.373E-02    0.619E-02
DAV:   9    -0.482555797708E+03   -0.50141E-05   -0.17887E-05  3050   0.146E-02
   1 F= -.48255580E+03 E0= -.48255580E+03  d E =-.273253E-29
